# A pull to the peak of the stress for S25: Li5H2NO2

Its self-consistent runs, the preliminary ones and those for corrections included. Energies and band edges depend on the cutoff and k-points, and different programs and functionals share no zero. A gap that is reported also takes in k-points off these meshes
| Program | Functional | Cutoff (eV) | Cell | Å³/atom | k-points | Energy (eV) | Band edges on its mesh (eV) | Pressure (GPa) | Largest force (eV/Å) |
| --- | --- | --- | --- | --- | --- | --- | --- | --- | --- |
| Our DFT code | r2scan+rvv10 | 500 | Li10O4N2H4 | 7.655 | 21 | −5173.94485 | 2.2882 6.9294 | −0.011 | 0.0055 |
| Our DFT code | r2scan+rvv10 | 500 | Li10O4N2H4 | 7.655 | 75 | −5173.94487 | 2.2883 6.9294 | −0.011 | 0.0056 |
| Our DFT code | r2scan+rvv10 | 500 | Li10O4N2H4 | 7.688 | 33 | −5173.93858 | 2.2698 6.8618 | −0.272 | 0.0004 |
| Our DFT code | r2scan+rvv10 | 500 | Li10O4N2H4 | 7.782 | 33 | −5173.93370 | 2.2012 6.7069 | −1.022 | 0.0018 |
| Our DFT code | r2scan+rvv10 | 500 | Li10O4N2H4 | 7.744 | 33 | −5173.93292 | 2.2038 6.7822 | −0.763 | 0.0015 |
| Our DFT code | r2scan+rvv10 | 500 | Li10O4N2H4 | 7.688 | 33 | −5173.93434 | 2.2714 6.8674 | −0.214 | 0.0023 |
| Our DFT code | r2scan+rvv10 | 500 | Li10O4N2H4 | 7.706 | 33 | −5173.93879 | 2.2545 6.8339 | −0.417 | 0.0019 |
| Our DFT code | r2scan+rvv10 | 500 | Li10O4N2H4 | 7.856 | 33 | −5173.85638 | 2.1599 6.5311 | −1.404 | 0.0008 |
| Our DFT code | r2scan+rvv10 | 500 | Li10O4N2H4 | 7.866 | 33 | −5173.85646 | 2.1510 6.5177 | −1.471 | 0.0016 |
| Our DFT code | r2scan+rvv10 | 500 | Li10O4N2H4 | 8.073 | 33 | −5173.63469 | 2.0247 6.0233 | −2.124 | 0.0031 |
| Our DFT code | r2scan+rvv10 | 500 | Li10O4N2H4 | 8.096 | 33 | −5173.63535 | 1.9951 5.9988 | −2.286 | 0.0078 |
| Our DFT code | r2scan+rvv10 | 500 | Li10O4N2H4 | 8.321 | 33 | −5173.44488 | 1.8611 5.1342 | −0.600 | 0.0055 |
| Our DFT code | r2scan+rvv10 | 500 | Li10O4N2H4 | 8.401 | 33 | −5173.45284 | 1.7696 5.0541 | −1.062 | 0.0089 |
| Our DFT code | r2scan+rvv10 | 500 | Li10O4N2H4 | 8.411 | 33 | −5173.45336 | 1.7615 5.0384 | −1.087 | 0.0040 |
| Our DFT code | r2scan+rvv10 | 500 | Li10O4N2H4 | 8.410 | 33 | −5173.45341 | 1.7637 5.0367 | −1.066 | 0.0067 |
| Our DFT code | r2scan+rvv10 | 500 | Li10O4N2H4 | 7.981 | 33 | −5173.75741 | 2.0700 6.2812 | −2.035 | 0.0045 |
| Our DFT code | r2scan+rvv10 | 500 | Li10O4N2H4 | 7.977 | 33 | −5173.75744 | 2.0763 6.2844 | −1.995 | 0.0074 |
| Our DFT code | r2scan+rvv10 | 500 | Li10O4N2H4 | 8.209 | 33 | −5173.52176 | 1.9323 5.5212 | −1.421 | 0.0048 |
| Our DFT code | r2scan+rvv10 | 500 | Li10O4N2H4 | 8.245 | 33 | −5173.52389 | 1.8882 5.4765 | −1.606 | 0.0073 |
| Our DFT code | r2scan+rvv10 | 500 | Li10O4N2H4 | 8.247 | 33 | −5173.52398 | 1.8877 5.4701 | −1.613 | 0.0133 |
| Our DFT code | r2scan+rvv10 | 500 | Li10O4N2H4 | 8.037 | 33 | −5173.69819 | 2.0378 6.1521 | −2.216 | 0.0091 |
| Our DFT code | r2scan+rvv10 | 500 | Li10O4N2H4 | 8.155 | 33 | −5173.57382 | 1.9578 5.7754 | −2.007 | 0.0080 |
| Our DFT code | r2scan+rvv10 | 500 | Li10O4N2H4 | 8.165 | 33 | −5173.57416 | 1.9497 5.7581 | −2.057 | 0.0022 |
